# Vibrations at the zone centre, in DFT: In2Ni3Si3, polymorph S4

The nominal charges in In2Ni3Si3 are In +3, Ni +2 and Si -4.

Settings, polymorph S4 of In2Ni3Si3
Our DFT code, 500 eV, 0 K, no spin or spin–orbit coupling; structure and forces: r²SCAN+rVV10
occupations: Gaussian smearing of 0.1 eV; no gap in r²SCAN+rVV10 on the 8×5×2 k-mesh
error bars cover: k-mesh, cutoff, step and force noise; never the functional's error or temperature
not calculated: wave vectors other than Γ, anharmonicity

Optical modes at Γ, polymorph S4 of In2Ni3Si3: P-1, 64 atoms, 15.26 Å³/atom
modes: 189; imaginary: 0; noise floor of the force constants, for the lowest mode: 2 cm⁻¹
total energy at rest: -3833.8727 eV/atom, comparable only within one build of our DFT code
Raman active: 93Ag; infrared active: 96Au; silent: none
mode  cm⁻¹         symmetry  kinetic energy; motion
1     11.9 ± 0.2   Au        In 86%
2     21.5         Au        In 79%
188   425.9        Ag        Ni 51%, Si 49%; stretches Ni–Si
189   426.1 ± 0.7  Au        Si 50%, Ni 50%; stretches Ni–Si

The learned potential's modes at Γ less DFT's, paired in order, polymorph S4 of In2Ni3Si3
mean: -2.1 cm⁻¹; root mean square: 3.7; largest in size: 11.0
the potential's lowest: 18 cm⁻¹; its highest: 427

Wall time and hardware
Our DFT code, r²SCAN+rVV10, a relaxation of the cell and the atoms: 64 atoms (P-1 at rest), 8×5×2 k-points, 500 eV, 45 s on one NVIDIA H100 GPU
Our DFT code, r²SCAN+rVV10, the forces and stress at rest: 64 atoms (P-1 at rest), 8×5×2 k-points, 500 eV, 7 s on one NVIDIA H100 GPU
Our DFT code, r²SCAN+rVV10, the forces of a displaced cell: 64 atoms (P-1 at rest), 8×5×2 k-points, 500 eV, 13 s (median of 192 runs) on one NVIDIA H100 GPU
Our DFT code, r²SCAN+rVV10, the forces of a frozen mode: 64 atoms (P-1 at rest), 8×5×2 k-points, 500 eV, 13 s (median of 4 runs) on one NVIDIA H100 GPU
Our DFT code, r²SCAN+rVV10, the forces of a frozen mode: 64 atoms (P-1 at rest), 11×7×2 k-points, 500 eV, 22 s (median of 4 runs) on one NVIDIA H100 GPU
Our DFT code, r²SCAN+rVV10, the forces of a frozen mode: 64 atoms (P-1 at rest), 8×5×2 k-points, 650 eV, 18 s (median of 4 runs) on one NVIDIA H100 GPU
